# A comparison of methods: Cs8Sr2Mn2HgPb3Br24 (part 2 of 2)

The nominal charges in Cs8Sr2Mn2HgPb3Br24 are Cs +1, Sr +2, Mn +2, Hg +2, Pb +2 and Br -1.

VASP's OUTCAR for CsMnBr3, relaxed in r2SCAN+D3(BJ)
  FREE ENERGIE OF THE ION-ELECTRON SYSTEM (eV)
  ---------------------------------------------------
  free  energy   TOTEN  =      -183.12257420 eV
  energy  without entropy=     -183.12257420  energy(sigma->0) =     -183.12257420
 Edisp (eV)   -1.03338
  in kB      -2.18906    -2.18906    -2.18913     0.00000     0.00000     0.00000
  external pressure =       -2.19 kB  Pullay stress =        0.00 kB
 VOLUME and BASIS-vectors are now :
 -----------------------------------------------------------------------------
  energy-cutoff  :      600.00
  volume of cell :      323.01
      direct lattice vectors                 reciprocal lattice vectors
     0.000000000  0.000000000 -6.464003842     0.000000000 -0.000000000 -0.154702878
     3.798058755 -6.578430734  0.000000000     0.131646199 -0.076005969  0.000000000
    -3.798058755 -6.578430734  0.000000000    -0.131646199 -0.076005969 -0.000000000
  length of vectors
     6.464003842  7.596117510  7.596117510     0.154702878  0.152011937  0.152011937

VASP's OUTCAR for CsMnBr3, relaxed in r2SCAN+D4
  FREE ENERGIE OF THE ION-ELECTRON SYSTEM (eV)
  ---------------------------------------------------
  free  energy   TOTEN  =      -182.87352197 eV
  energy  without entropy=     -182.87352197  energy(sigma->0) =     -182.87352197
  Edisp (eV):   -0.77718
  in kB      -2.57128    -2.57128    -2.33170     0.00000     0.00000    -0.00000
  external pressure =       -2.49 kB  Pullay stress =        0.00 kB
 VOLUME and BASIS-vectors are now :
 -----------------------------------------------------------------------------
  energy-cutoff  :      600.00
  volume of cell :      325.63
      direct lattice vectors                 reciprocal lattice vectors
     0.000000000  0.000000000 -6.476726976     0.000000000 -0.000000000 -0.154398974
     3.809697832 -6.598590206  0.000000000     0.131244005 -0.075773761  0.000000000
    -3.809697832 -6.598590206  0.000000000    -0.131244005 -0.075773761 -0.000000000
  length of vectors
     6.476726976  7.619395663  7.619395663     0.154398974  0.151547523  0.151547523

VASP's OUTCAR for CsPbBr3 (Pnma), relaxed in r2SCAN+D3(BJ)
  FREE ENERGIE OF THE ION-ELECTRON SYSTEM (eV)
  ---------------------------------------------------
  free  energy   TOTEN  =      -522.39830721 eV
  energy  without entropy=     -522.39830721  energy(sigma->0) =     -522.39830721
 Edisp (eV)   -2.24189
  in kB      -0.26956    -0.35890    -0.23301    -0.00000     0.00000     0.00000
  external pressure =       -0.29 kB  Pullay stress =        0.00 kB
 VOLUME and BASIS-vectors are now :
 -----------------------------------------------------------------------------
  energy-cutoff  :      600.00
  volume of cell :      747.51
      direct lattice vectors                 reciprocal lattice vectors
     0.000000000 -4.578752133  0.000000000    -0.000000000 -0.218400117 -0.000000000
    -9.735757403  0.000000000  0.000000000    -0.102714145 -0.000000000 -0.000000000
     0.000000000  0.000000000-16.768810698    -0.000000000 -0.000000000 -0.059634521
  length of vectors
     4.578752133  9.735757403 16.768810698     0.218400117  0.102714145  0.059634521

VASP's OUTCAR for CsPbBr3 (Pnma), relaxed in r2SCAN+D4
  FREE ENERGIE OF THE ION-ELECTRON SYSTEM (eV)
  ---------------------------------------------------
  free  energy   TOTEN  =      -521.71549190 eV
  energy  without entropy=     -521.71549190  energy(sigma->0) =     -521.71549190
  Edisp (eV):   -1.54310
  in kB      -0.33585    -0.65093    -0.31973    -0.00000     0.00000     0.00000
  external pressure =       -0.44 kB  Pullay stress =        0.00 kB
 VOLUME and BASIS-vectors are now :
 -----------------------------------------------------------------------------
  energy-cutoff  :      600.00
  volume of cell :      754.01
      direct lattice vectors                 reciprocal lattice vectors
     0.000000000 -4.593424066  0.000000000    -0.000000000 -0.217702521 -0.000000000
    -9.759792728  0.000000000  0.000000000    -0.102461192 -0.000000000 -0.000000000
     0.000000000  0.000000000-16.818994342    -0.000000000 -0.000000000 -0.059456587
  length of vectors
     4.593424066  9.759792728 16.818994342     0.217702521  0.102461192  0.059456587

VASP's OUTCAR for Cs2HgBr4, relaxed in r2SCAN+D3(BJ)
  FREE ENERGIE OF THE ION-ELECTRON SYSTEM (eV)
  ---------------------------------------------------
  free  energy   TOTEN  =      -333.09143850 eV
  energy  without entropy=     -333.09143850  energy(sigma->0) =     -333.09143850
 Edisp (eV)   -1.40661
  in kB      -0.48281    -0.87248    -0.50413     0.00000     0.00000     0.01145
  external pressure =       -0.62 kB  Pullay stress =        0.00 kB
 VOLUME and BASIS-vectors are now :
 -----------------------------------------------------------------------------
  energy-cutoff  :      600.00
  volume of cell :      557.83
      direct lattice vectors                 reciprocal lattice vectors
     7.367433835  0.000000000 -0.017474103     0.135853087 -0.000000000  0.050854118
     0.000000000  7.770108379  0.000000000     0.000000000  0.128698334  0.000000000
    -3.650908368 -0.000000000  9.753136940     0.000243400 -0.000000000  0.102622227
  length of vectors
     7.367454558  7.770108379 10.414067989     0.145059307  0.128698334  0.102622515

VASP's OUTCAR for Cs2HgBr4, relaxed in r2SCAN+D4
  FREE ENERGIE OF THE ION-ELECTRON SYSTEM (eV)
  ---------------------------------------------------
  free  energy   TOTEN  =      -332.59711971 eV
  energy  without entropy=     -332.59711971  energy(sigma->0) =     -332.59711971
  Edisp (eV):   -0.89857
  in kB      -0.18539    -0.76742    -0.14661     0.00000     0.00000     0.03552
  external pressure =       -0.37 kB  Pullay stress =        0.00 kB
 VOLUME and BASIS-vectors are now :
 -----------------------------------------------------------------------------
  energy-cutoff  :      600.00
  volume of cell :      564.89
      direct lattice vectors                 reciprocal lattice vectors
     7.406010792  0.000000000 -0.022743448     0.135181542 -0.000000000  0.050826177
     0.000000000  7.808567869  0.000000000     0.000000000  0.128064456  0.000000000
    -3.676912525 -0.000000000  9.779423522     0.000314384 -0.000000000  0.102373720
  length of vectors
     7.406045714  7.808567869 10.447813654     0.144420738  0.128064456  0.102374202

VASP's OUTCAR for CsSr2Br5, relaxed in r2SCAN+D3(BJ)
  FREE ENERGIE OF THE ION-ELECTRON SYSTEM (eV)
  ---------------------------------------------------
  free  energy   TOTEN  =      -609.66215155 eV
  energy  without entropy=     -609.66215155  energy(sigma->0) =     -609.66215155
 Edisp (eV)   -3.80721
  in kB      -0.19404    -0.23245    -0.37601     0.00000     0.00000    -0.00051
  external pressure =       -0.27 kB  Pullay stress =        0.00 kB
 VOLUME and BASIS-vectors are now :
 -----------------------------------------------------------------------------
  energy-cutoff  :      600.00
  volume of cell :     1079.30
      direct lattice vectors                 reciprocal lattice vectors
     0.000000000 -8.427319784  0.000000000     0.000000000 -0.118661689  0.000000000
    -9.601317827 -0.000000000  0.000012108    -0.104152370 -0.000000000 -0.000660055
     0.084534299  0.000000000-13.338962317    -0.000000095 -0.000000000 -0.074968351
  length of vectors
     8.427319784  9.601317827 13.339230178     0.118661689  0.104154462  0.074968351

VASP's OUTCAR for CsSr2Br5, relaxed in r2SCAN+D4
  FREE ENERGIE OF THE ION-ELECTRON SYSTEM (eV)
  ---------------------------------------------------
  free  energy   TOTEN  =      -608.27973171 eV
  energy  without entropy=     -608.27973171  energy(sigma->0) =     -608.27973171
  Edisp (eV):   -2.39515
  in kB      -0.18930    -0.22837    -0.36328     0.00000     0.00000     0.00022
  external pressure =       -0.26 kB  Pullay stress =        0.00 kB
 VOLUME and BASIS-vectors are now :
 -----------------------------------------------------------------------------
  energy-cutoff  :      600.00
  volume of cell :     1089.90
      direct lattice vectors                 reciprocal lattice vectors
     0.000000000 -8.454958672  0.000000000     0.000000000 -0.118273789  0.000000000
    -9.625145283  0.000000000  0.000068993    -0.103894540  0.000000000 -0.000658020
     0.084822897  0.000000000-13.392657614    -0.000000535  0.000000000 -0.074667782
  length of vectors
     8.454958672  9.625145283 13.392926226     0.118273789  0.103896624  0.074667782

VASP's OUTCAR for CsPbBr3 (form 2), relaxed in r2SCAN+D3(BJ)
  FREE ENERGIE OF THE ION-ELECTRON SYSTEM (eV)
  ---------------------------------------------------
  free  energy   TOTEN  =      -522.15962585 eV
  energy  without entropy=     -522.15962585  energy(sigma->0) =     -522.15962585
 Edisp (eV)   -2.09191
  in kB      -0.84223    -0.33665    -0.79659     0.00000     0.00000     0.00000
  external pressure =       -0.66 kB  Pullay stress =        0.00 kB
 VOLUME and BASIS-vectors are now :
 -----------------------------------------------------------------------------
  energy-cutoff  :      600.00
  volume of cell :      792.21
      direct lattice vectors                 reciprocal lattice vectors
     0.000000000  0.000000000  7.969687882     0.000000000  0.000000000  0.125475428
     8.452765452  0.000000000  0.000000000     0.118304477  0.000000000  0.000000000
     0.000000000 11.759870340  0.000000000     0.000000000  0.085034951  0.000000000
  length of vectors
     7.969687882  8.452765452 11.759870340     0.125475428  0.118304477  0.085034951

VASP's OUTCAR for CsPbBr3 (form 2), relaxed in r2SCAN+D4
  FREE ENERGIE OF THE ION-ELECTRON SYSTEM (eV)
  ---------------------------------------------------
  free  energy   TOTEN  =      -521.52439947 eV
  energy  without entropy=     -521.52439947  energy(sigma->0) =     -521.52439947
  Edisp (eV):   -1.44231
  in kB      -0.83324    -0.31163    -0.76511     0.00000     0.00000     0.00000
  external pressure =       -0.64 kB  Pullay stress =        0.00 kB
 VOLUME and BASIS-vectors are now :
 -----------------------------------------------------------------------------
  energy-cutoff  :      600.00
  volume of cell :      798.38
      direct lattice vectors                 reciprocal lattice vectors
     0.000000000  0.000000000  8.013264542     0.000000000  0.000000000  0.124793085
     8.459934024  0.000000000  0.000000000     0.118204232  0.000000000  0.000000000
     0.000000000 11.777023224  0.000000000     0.000000000  0.084911100  0.000000000
  length of vectors
     8.013264542  8.459934024 11.777023224     0.124793085  0.118204232  0.084911100

VASP's OUTCAR for CsPbBr3 (form 2), relaxed in r2SCAN+rVV10
  FREE ENERGIE OF THE ION-ELECTRON SYSTEM (eV)
  ---------------------------------------------------
  free  energy   TOTEN  =      -513.6719694246 eV
  energy  without entropy=     -513.6719694246  energy(sigma->0) =     -513.67196942
  in kB       -0.2024615      0.3031563     -0.5261697      0.0000000      0.0000000      0.0000000
  external PRESSURE =      -0.1418250 kB  Pullay stress =       0.0000000 kB
 VOLUME and BASIS-vectors are now :
 -----------------------------------------------------------------------------
  energy-cutoff  :      600.00
  volume of cell :      783.58
      direct lattice vectors                 reciprocal lattice vectors
     0.000000000  0.000000000  7.919593510     0.000000000  0.000000000  0.126269107
     8.437124841  0.000000000  0.000000000     0.118523788  0.000000000  0.000000000
     0.000000000 11.726906134  0.000000000     0.000000000  0.085273983  0.000000000
  length of vectors
     7.919593510  8.437124841 11.726906134     0.126269107  0.118523788  0.085273983

VASP's OUTCAR for CsHgBr3, relaxed in r2SCAN+D3(BJ)
  FREE ENERGIE OF THE ION-ELECTRON SYSTEM (eV)
  ---------------------------------------------------
  free  energy   TOTEN  =      -733.64315398 eV
  energy  without entropy=     -733.64315398  energy(sigma->0) =     -733.64315398
 Edisp (eV)   -3.24362
  in kB      -0.44908    -0.37809     0.19019     0.00000     0.00000     0.01066
  external pressure =       -0.21 kB  Pullay stress =        0.00 kB
 VOLUME and BASIS-vectors are now :
 -----------------------------------------------------------------------------
  energy-cutoff  :      600.00
  volume of cell :     1096.36
      direct lattice vectors                 reciprocal lattice vectors
     0.000000000 -7.938327444  0.000000000    -0.042126845 -0.125971120 -0.029389556
   -11.876728151  3.969163722  0.011197566    -0.084172614  0.000000000  0.027215737
    -3.758758994  3.969163722-11.625059803    -0.000081077 -0.000000000 -0.085994848
  length of vectors
     7.938327444 12.522422194 12.846187966     0.136040950  0.088463129  0.085994886

VASP's OUTCAR for CsHgBr3, relaxed in r2SCAN+D4
  FREE ENERGIE OF THE ION-ELECTRON SYSTEM (eV)
  ---------------------------------------------------
  free  energy   TOTEN  =      -732.64599791 eV
  energy  without entropy=     -732.64599791  energy(sigma->0) =     -732.64599791
  Edisp (eV):   -2.20238
  in kB      -0.63143    -0.54247    -0.01864     0.00000     0.00000     0.01576
  external pressure =       -0.40 kB  Pullay stress =        0.00 kB
 VOLUME and BASIS-vectors are now :
 -----------------------------------------------------------------------------
  energy-cutoff  :      600.00
  volume of cell :     1110.84
      direct lattice vectors                 reciprocal lattice vectors
     0.000000000 -7.968502433  0.000000000    -0.042031916 -0.125494095 -0.029251253
   -11.912732167  3.984251217  0.024441780    -0.083888501  0.000000000  0.026952070
    -3.757233473  3.984251217-11.694414579    -0.000175330 -0.000000000 -0.085454576
  length of vectors
     7.968502433 12.561371058 12.913186806     0.135539978  0.088111831  0.085454756

VASP's OUTCAR for CsHgBr3, relaxed in r2SCAN+rVV10
  FREE ENERGIE OF THE ION-ELECTRON SYSTEM (eV)
  ---------------------------------------------------
  free  energy   TOTEN  =      -720.4127242257 eV
  energy  without entropy=     -720.4127242257  energy(sigma->0) =     -720.41272423
  in kB       -0.2498262     -0.4160872      0.2560550      0.0000000      0.0000000      0.0717385
  external PRESSURE =      -0.1366195 kB  Pullay stress =       0.0000000 kB
 VOLUME and BASIS-vectors are now :
 -----------------------------------------------------------------------------
  energy-cutoff  :      600.00
  volume of cell :     1079.85
      direct lattice vectors                 reciprocal lattice vectors
     0.000000000 -7.903727642  0.000000000    -0.041995510 -0.126522578 -0.029962246
   -11.818578426  3.951863821 -0.122579808    -0.084888217  0.000000000  0.026578979
    -3.631365899  3.951863821-11.597893570     0.000897196 -0.000000000 -0.086503471
  length of vectors
     7.903727642 12.462385385 12.779482822     0.136635727  0.088951962  0.086508123

VASP's OUTCAR for Cs4Pb3Br10, relaxed in r2SCAN+D3(BJ)
  FREE ENERGIE OF THE ION-ELECTRON SYSTEM (eV)
  ---------------------------------------------------
  free  energy   TOTEN  =      -435.50509930 eV
  energy  without entropy=     -435.50509930  energy(sigma->0) =     -435.50509930
 Edisp (eV)   -1.67202
  in kB       3.26050     3.26050    -0.61482     0.00000    -0.00000    -0.00000
  external pressure =        1.97 kB  Pullay stress =        0.00 kB
 VOLUME and BASIS-vectors are now :
 -----------------------------------------------------------------------------
  energy-cutoff  :      600.00
  volume of cell :      713.30
      direct lattice vectors                 reciprocal lattice vectors
     0.000000000 -5.863971265  0.000000000    -0.000000000 -0.170532896  0.024103640
    -5.863971265  0.000000000 -0.000000000    -0.170532896 -0.000000000 -0.024103640
     2.931985633 -2.931985633-20.743754855     0.000000000 -0.000000000 -0.048207280
  length of vectors
     5.863971265  5.863971265 21.154111774     0.172227913  0.172227913  0.048207280

VASP's OUTCAR for Cs4Pb3Br10, relaxed in r2SCAN+D4
  FREE ENERGIE OF THE ION-ELECTRON SYSTEM (eV)
  ---------------------------------------------------
  free  energy   TOTEN  =      -434.97134623 eV
  energy  without entropy=     -434.97134623  energy(sigma->0) =     -434.97134623
  Edisp (eV):   -1.12205
  in kB       3.12399     3.12399    -0.73003     0.00000    -0.00000    -0.00000
  external pressure =        1.84 kB  Pullay stress =        0.00 kB
 VOLUME and BASIS-vectors are now :
 -----------------------------------------------------------------------------
  energy-cutoff  :      600.00
  volume of cell :      718.65
      direct lattice vectors                 reciprocal lattice vectors
     0.000000000 -5.877352204  0.000000000     0.000000000 -0.170144644  0.024033460
    -5.877352204  0.000000000  0.000000000    -0.170144644 -0.000000000 -0.024033460
     2.938676102 -2.938676102-20.804328685     0.000000000 -0.000000000 -0.048066920
  length of vectors
     5.877352204  5.877352204 21.215365340     0.171833661  0.171833661  0.048066920

VASP's OUTCAR for Cs4Pb3Br10, relaxed in r2SCAN+rVV10
  FREE ENERGIE OF THE ION-ELECTRON SYSTEM (eV)
  ---------------------------------------------------
  free  energy   TOTEN  =      -428.3156397221 eV
  energy  without entropy=     -428.3156397221  energy(sigma->0) =     -428.31563972
  in kB        3.6344940      3.6344940     -0.3547535      0.0000000     -0.0000000      0.0000000
  external PRESSURE =       2.3047448 kB  Pullay stress =       0.0000000 kB
 VOLUME and BASIS-vectors are now :
 -----------------------------------------------------------------------------
  energy-cutoff  :      600.00
  volume of cell :      706.75
      direct lattice vectors                 reciprocal lattice vectors
     0.000000000 -5.847017008  0.000000000     0.000000000 -0.171027380  0.024186399
    -5.847017008  0.000000000  0.000000000    -0.171027380  0.000000000 -0.024186399
     2.923508504 -2.923508504-20.672775913     0.000000000  0.000000000 -0.048372797
  length of vectors
     5.847017008  5.847017008 21.082159944     0.172729113  0.172729113  0.048372797

VASP's OUTCAR for CsSrBr3, relaxed in r2SCAN+D3(BJ)
  FREE ENERGIE OF THE ION-ELECTRON SYSTEM (eV)
  ---------------------------------------------------
  free  energy   TOTEN  =      -393.06201450 eV
  energy  without entropy=     -393.06201450  energy(sigma->0) =     -393.06201450
 Edisp (eV)   -1.99656
  in kB      -0.29943    -0.20687    -0.28279     0.00000     0.00000     0.00000
  external pressure =       -0.26 kB  Pullay stress =        0.00 kB
 VOLUME and BASIS-vectors are now :
 -----------------------------------------------------------------------------
  energy-cutoff  :      600.00
  volume of cell :      803.32
      direct lattice vectors                 reciprocal lattice vectors
     0.000000000  0.000000000  8.090983848     0.000000000  0.000000000  0.123594364
     8.441519080  0.000000000  0.000000000     0.118462091  0.000000000  0.000000000
     0.000000000 11.761548133  0.000000000     0.000000000  0.085022821  0.000000000
  length of vectors
     8.090983848  8.441519080 11.761548133     0.123594364  0.118462091  0.085022821

VASP's OUTCAR for CsSrBr3, relaxed in r2SCAN+D4
  FREE ENERGIE OF THE ION-ELECTRON SYSTEM (eV)
  ---------------------------------------------------
  free  energy   TOTEN  =      -392.30304980 eV
  energy  without entropy=     -392.30304980  energy(sigma->0) =     -392.30304980
  Edisp (eV):   -1.22232
  in kB      -0.39177    -0.27281    -0.35961     0.00000     0.00000     0.00000
  external pressure =       -0.34 kB  Pullay stress =        0.00 kB
 VOLUME and BASIS-vectors are now :
 -----------------------------------------------------------------------------
  energy-cutoff  :      600.00
  volume of cell :      810.76
      direct lattice vectors                 reciprocal lattice vectors
     0.000000000  0.000000000  8.133140545     0.000000000  0.000000000  0.122953734
     8.458539626  0.000000000  0.000000000     0.118223718  0.000000000  0.000000000
     0.000000000 11.785206520  0.000000000     0.000000000  0.084852141  0.000000000
  length of vectors
     8.133140545  8.458539626 11.785206520     0.122953734  0.118223718  0.084852141

VASP's OUTCAR for CsSrBr3, relaxed in r2SCAN+rVV10
  FREE ENERGIE OF THE ION-ELECTRON SYSTEM (eV)
  ---------------------------------------------------
  free  energy   TOTEN  =      -385.7315999969 eV
  energy  without entropy=     -385.7315999969  energy(sigma->0) =     -385.73160000
  in kB       -0.2321608     -0.1231670     -0.2492012      0.0000000      0.0000000      0.0000000
  external PRESSURE =      -0.2015097 kB  Pullay stress =       0.0000000 kB
 VOLUME and BASIS-vectors are now :
 -----------------------------------------------------------------------------
  energy-cutoff  :      600.00
  volume of cell :      798.14
      direct lattice vectors                 reciprocal lattice vectors
     0.000000000  0.000000000  8.058559405     0.000000000  0.000000000  0.124091658
     8.430623337  0.000000000  0.000000000     0.118615191  0.000000000  0.000000000
     0.000000000 11.747911105  0.000000000     0.000000000  0.085121516  0.000000000
  length of vectors
     8.058559405  8.430623337 11.747911105     0.124091658  0.118615191  0.085121516

VASP's OUTCAR for HgBr2 gas, relaxed in r2SCAN+D3(BJ)
  FREE ENERGIE OF THE ION-ELECTRON SYSTEM (eV)
  ---------------------------------------------------
  free  energy   TOTEN  =       -76.96449400 eV
  energy  without entropy=      -76.96449400  energy(sigma->0) =      -76.96449400
 Edisp (eV)   -0.02436
  in kB      -0.00818    -0.00386    -0.00564     0.00000     0.00000    -0.00065
  external pressure =       -0.01 kB  Pullay stress =        0.00 kB
 VOLUME and BASIS-vectors are now :
 -----------------------------------------------------------------------------
  energy-cutoff  :      600.00
  volume of cell :     2409.70
      direct lattice vectors                 reciprocal lattice vectors
     0.000000000-11.009640000  0.000000000     0.000000000 -0.090829491  0.000000000
   -14.726400000  0.000000000  0.000000000    -0.067905259  0.000000000  0.000000000
    -0.000000000  0.000000000-14.862540000     0.000000000  0.000000000 -0.067283250
  length of vectors
    11.009640000 14.726400000 14.862540000     0.090829491  0.067905259  0.067283250

VASP's OUTCAR for HgBr2 gas, relaxed in r2SCAN+D4
  FREE ENERGIE OF THE ION-ELECTRON SYSTEM (eV)
  ---------------------------------------------------
  free  energy   TOTEN  =       -76.95951916 eV
  energy  without entropy=      -76.95951916  energy(sigma->0) =      -76.95951916
  Edisp (eV):   -0.01939
  in kB      -0.00846    -0.00335    -0.00612     0.00000     0.00000    -0.00086
  external pressure =       -0.01 kB  Pullay stress =        0.00 kB
 VOLUME and BASIS-vectors are now :
 -----------------------------------------------------------------------------
  energy-cutoff  :      600.00
  volume of cell :     2409.70
      direct lattice vectors                 reciprocal lattice vectors
     0.000000000-11.009640000  0.000000000     0.000000000 -0.090829491  0.000000000
   -14.726400000  0.000000000  0.000000000    -0.067905259  0.000000000  0.000000000
    -0.000000000  0.000000000-14.862540000     0.000000000  0.000000000 -0.067283250
  length of vectors
    11.009640000 14.726400000 14.862540000     0.090829491  0.067905259  0.067283250

VASP's OUTCAR for HgBr2 gas, relaxed in r2SCAN+rVV10
  FREE ENERGIE OF THE ION-ELECTRON SYSTEM (eV)
  ---------------------------------------------------
  free  energy   TOTEN  =       -75.4973222841 eV
  energy  without entropy=      -75.4973222841  energy(sigma->0) =      -75.49732228
  in kB       -0.0091645     -0.0037906     -0.0068104      0.0000000      0.0000000     -0.0011884
  external PRESSURE =      -0.0065885 kB  Pullay stress =       0.0000000 kB
 VOLUME and BASIS-vectors are now :
 -----------------------------------------------------------------------------
  energy-cutoff  :      600.00
  volume of cell :     2409.70
      direct lattice vectors                 reciprocal lattice vectors
     0.000000000-11.009640000  0.000000000     0.000000000 -0.090829491  0.000000000
   -14.726400000  0.000000000  0.000000000    -0.067905259  0.000000000  0.000000000
    -0.000000000  0.000000000-14.862540000     0.000000000  0.000000000 -0.067283250
  length of vectors
    11.009640000 14.726400000 14.862540000     0.090829491  0.067905259  0.067283250
